# A shear to the peak of the stress for F3-1: Mn3VSb3O13

Its self-consistent runs, the preliminary ones and those for corrections included. Energies and band edges depend on the cutoff and k-points, and different programs and functionals share no zero. A gap that is reported also takes in k-points off these meshes
| Program | Functional | Cutoff (eV) | Cell | Å³/atom | k-points | Energy (eV) | Band edges on its mesh (eV) | Pressure (GPa) | Largest force (eV/Å) |
| --- | --- | --- | --- | --- | --- | --- | --- | --- | --- |
| Our DFT code | r2scan+rvv10 (spin) | 500 | Mn6V2Sb6O26 | 11.694 | 13 | −83017.14887 | 10.0776 10.9482 | −0.872 | 0.2926 |
| Our DFT code | r2scan+rvv10 (spin) | 500 | Mn6V2Sb6O26 | 11.638 | 26 | −83017.18130 | 10.1681 11.0675 | 0.005 | 0.0075 |
| Our DFT code | r2scan+rvv10 (spin) | 500 | Mn6V2Sb6O26 | 11.638 | 68 | −83017.18130 | 10.1776 11.0675 | 0.005 | 0.0076 |
| Our DFT code | r2scan+rvv10 (spin) | 500 | Mn6V2Sb6O26 | 11.638 | 46 | −83017.18127 | 10.1776 11.0675 | 0.005 | 0.0076 |
| Our DFT code | r2scan+rvv10 (spin) | 500 | Mn6V2Sb6O26 | 11.638 | 37 | −83017.16454 | 10.1843 11.0717 | 0.090 | 0.0011 |
| Our DFT code | r2scan+rvv10 (spin) | 500 | Mn6V2Sb6O26 | 11.754 | 37 | −83017.12941 | 9.9717 10.8587 | −1.437 | 0.0010 |
| Our DFT code | r2scan+rvv10 (spin) | 500 | Mn6V2Sb6O26 | 11.754 | 37 | −83017.13334 | 9.9620 10.8674 | −1.384 | 0.0016 |
| Our DFT code | r2scan+rvv10 (spin) | 500 | Mn6V2Sb6O26 | 11.754 | 37 | −83017.13718 | 9.9928 10.8493 | −1.388 | 0.0004 |
| Our DFT code | r2scan+rvv10 (spin) | 500 | Mn6V2Sb6O26 | 11.638 | 37 | −83017.15395 | 10.1965 11.0666 | 0.194 | 0.0016 |
| Our DFT code | r2scan+rvv10 (spin) | 500 | Mn6V2Sb6O26 | 11.638 | 37 | −83017.15377 | 10.1877 11.0673 | −0.033 | 0.0005 |
| Our DFT code | r2scan+rvv10 (spin) | 500 | Mn6V2Sb6O26 | 11.643 | 37 | −83017.16503 | 10.1744 11.0610 | 0.001 | 0.0011 |
| Our DFT code | r2scan+rvv10 (spin) | 500 | Mn6V2Sb6O26 | 11.660 | 37 | −83016.92437 | 10.1841 11.0254 | 0.020 | 0.0019 |
| Our DFT code | r2scan+rvv10 (spin) | 500 | Mn6V2Sb6O26 | 11.662 | 37 | −83016.92454 | 10.1803 11.0219 | −0.002 | 0.0015 |
| Our DFT code | r2scan+rvv10 (spin) | 500 | Mn6V2Sb6O26 | 11.686 | 37 | −83016.16778 | 10.1765 10.9375 | 0.060 | 0.0061 |
| Our DFT code | r2scan+rvv10 (spin) | 500 | Mn6V2Sb6O26 | 11.690 | 37 | −83016.16971 | 10.1686 10.9292 | −0.010 | 0.0077 |
| Our DFT code | r2scan+rvv10 (spin) | 500 | Mn6V2Sb6O26 | 11.719 | 37 | −83014.95893 | 10.1545 10.8351 | 0.298 | 0.0094 |
| Our DFT code | r2scan+rvv10 (spin) | 500 | Mn6V2Sb6O26 | 11.739 | 37 | −83014.97550 | 10.1297 10.8115 | 0.088 | 0.0092 |
| Our DFT code | r2scan+rvv10 (spin) | 500 | Mn6V2Sb6O26 | 11.750 | 37 | −83014.97899 | 10.1192 10.7998 | 0.017 | 0.0139 |
| Our DFT code | r2scan+rvv10 (spin) | 500 | Mn6V2Sb6O26 | 11.808 | 37 | −83013.71845 | 10.1298 10.6540 | 0.993 | 0.0081 |
| Our DFT code | r2scan+rvv10 (spin) | 500 | Mn6V2Sb6O26 | 11.900 | 37 | −83014.06930 | 10.0419 10.4876 | 0.009 | 0.0078 |
| Our DFT code | r2scan+rvv10 (spin) | 500 | Mn6V2Sb6O26 | 11.944 | 37 | −83014.12346 | 10.0200 10.4246 | 0.126 | 0.0072 |
| Our DFT code | r2scan+rvv10 (spin) | 500 | Mn6V2Sb6O26 | 11.946 | 37 | −83014.13864 | 10.0033 10.4162 | 0.003 | 0.0114 |
| Our DFT code | r2scan+rvv10 (spin) | 500 | Mn6V2Sb6O26 | 11.720 | 37 | −83015.61977 | 10.1413 10.8517 | −0.128 | 0.0112 |
| Our DFT code | r2scan+rvv10 (spin) | 500 | Mn6V2Sb6O26 | 11.711 | 37 | −83015.61829 | 10.1534 10.8669 | −0.018 | 0.0097 |
| Our DFT code | r2scan+rvv10 (spin) | 500 | Mn6V2Sb6O26 | 11.779 | 37 | −83014.32209 | 10.1105 10.8090 | 0.722 | 0.0067 |
| Our DFT code | r2scan+rvv10 (spin) | 500 | Mn6V2Sb6O26 | 11.881 | 37 | −83014.50834 | 10.0437 10.5195 | −0.270 | 0.0017 |
| Our DFT code | r2scan+rvv10 (spin) | 500 | Mn6V2Sb6O26 | 11.973 | 37 | −83014.59491 | 9.9447 10.3714 | −1.074 | 0.0045 |
| Our DFT code | r2scan+rvv10 (spin) | 500 | Mn6V2Sb6O26 | 11.903 | 37 | −83014.61898 | 10.0540 10.4914 | 0.159 | 0.0112 |
| Our DFT code | r2scan+rvv10 (spin) | 500 | Mn6V2Sb6O26 | 11.917 | 37 | −83014.61683 | 10.0326 10.4663 | 0.005 | 0.0067 |
| Our DFT code | r2scan+rvv10 (spin) | 500 | Mn6V2Sb6O26 | 11.730 | 37 | −83015.30697 | 10.1344 10.8265 | −0.068 | 0.0071 |
| Our DFT code | r2scan+rvv10 (spin) | 500 | Mn6V2Sb6O26 | 11.725 | 37 | −83015.30623 | 10.1424 10.8364 | 0.004 | 0.0042 |
| Our DFT code | r2scan+rvv10 (spin) | 500 | Mn6V2Sb6O26 | 11.769 | 37 | −83014.65031 | 10.1113 10.7987 | 0.320 | 0.0096 |
| Our DFT code | r2scan+rvv10 (spin) | 500 | Mn6V2Sb6O26 | 11.814 | 37 | −83014.68359 | 10.0651 10.7491 | 0.119 | 0.0043 |
| Our DFT code | r2scan+rvv10 (spin) | 500 | Mn6V2Sb6O26 | 11.928 | 37 | −83014.79892 | 9.9871 10.4406 | −0.897 | 0.0050 |
| Our DFT code | r2scan+rvv10 (spin) | 500 | Mn6V2Sb6O26 | 12.005 | 37 | −83014.72955 | 9.9042 10.3211 | −1.357 | 0.0120 |
| Our DFT code | r2scan+rvv10 (spin) | 500 | Mn6V2Sb6O26 | 11.927 | 37 | −83014.82839 | 10.0010 10.4466 | −0.601 | 0.0053 |
| Our DFT code | r2scan+rvv10 (spin) | 500 | Mn6V2Sb6O26 | 11.910 | 37 | −83014.83280 | 10.0280 10.4746 | −0.289 | 0.0072 |
| Our DFT code | r2scan+rvv10 (spin) | 500 | Mn6V2Sb6O26 | 11.899 | 37 | −83014.83056 | 10.0469 10.4938 | −0.004 | 0.0112 |
